# A search under pressure: Ba2Ge3Br16

DFT here is VASP in r²SCAN+rVV10.

P1 at 20 GPa, as DFT relaxed it:
P-1; a 6.520, b 8.190, c 8.711, α 96.0, β 100.7, γ 102.0
Ba 2i 0.606 0.675 0.751
Ge 2i 0.237 0.142 0.816
Ge 1g 0.000 0.500 0.500
Br 2i 0.570 0.338 0.927
Br 2i 0.890 0.320 0.253
Br 2i 0.906 0.003 0.658
Br 2i 0.928 0.655 0.069
Br 2i 0.274 0.663 0.403
Br 2i 0.748 0.013 0.982
Br 2i 0.745 0.663 0.413
Br 2i 0.423 0.002 0.655
Ba has 12 Br at 3.11–3.36 Å; Ge has 6 Br at 2.28–2.69 Å.

VASP's OSZICAR for P1 at 20 GPa, and the stress from its OUTCAR, to which the script adds a correction for the finite basis (the Pulay stress):
       N       E                     dE             d eps       ncg     rms          rms(c)
DAV:   1    -0.318757600000E+03   -0.31876E+03   -0.50961E+00  5464   0.120E+01    0.136E+00
DAV:   2    -0.318755187740E+03    0.24123E-02   -0.42868E-01  7936   0.522E+00    0.117E+00
DAV:   3    -0.318742275557E+03    0.12912E-01   -0.53544E-02  7136   0.118E+00    0.630E-01
DAV:   4    -0.318742627179E+03   -0.35162E-03   -0.13179E-02  6840   0.520E-01    0.260E-01
DAV:   5    -0.318742949781E+03   -0.32260E-03   -0.13063E-03  7648   0.229E-01    0.774E-02
DAV:   6    -0.318742959138E+03   -0.93570E-05   -0.17873E-04  7184   0.663E-02    0.348E-02
DAV:   7    -0.318742948288E+03    0.10850E-04   -0.26034E-05  4656   0.298E-02    0.131E-02
DAV:   8    -0.318742945547E+03    0.27413E-05   -0.74122E-06  3336   0.230E-02
   1 F= -.31874295E+03 E0= -.31874295E+03  d E =-.349947E-11
  in kB     198.97015   198.89519   198.91507    -0.03132    -0.07825    -0.01794
  external pressure =      198.93 kB  Pullay stress =        0.00 kB

P2 at 20 GPa, as DFT relaxed it:
P-1; a 7.241, b 7.287, c 9.293, α 90.0, β 71.3, γ 72.8
Ba 2i 0.783 0.172 0.306
Ge 2i 0.546 0.816 0.125
Ge 1g 0.000 0.500 0.500
Br 2i 0.349 0.505 0.412
Br 2i 0.319 0.517 0.926
Br 2i 0.992 0.494 0.249
Br 2i 0.110 0.155 0.467
Br 2i 0.886 0.846 0.036
Br 2i 0.206 0.824 0.197
Br 2i 0.438 0.156 0.628
Br 2i 0.565 0.825 0.852
Ba has 12 Br at 3.11–3.29 Å; Ge has 6 Br at 2.32–2.49 Å.

VASP's OSZICAR for P2 at 20 GPa, and the stress from its OUTCAR, to which the script adds a correction for the finite basis (the Pulay stress):
       N       E                     dE             d eps       ncg     rms          rms(c)
DAV:   1    -0.318514271846E+03   -0.31851E+03   -0.51440E+00  7480   0.121E+01    0.136E+00
DAV:   2    -0.318512276066E+03    0.19958E-02   -0.43735E-01 10584   0.531E+00    0.120E+00
DAV:   3    -0.318499529409E+03    0.12747E-01   -0.50807E-02  9735   0.120E+00    0.695E-01
DAV:   4    -0.318499589958E+03   -0.60549E-04   -0.14645E-02  9312   0.536E-01    0.275E-01
DAV:   5    -0.318499956326E+03   -0.36637E-03   -0.16679E-03 10432   0.244E-01    0.718E-02
DAV:   6    -0.318499959366E+03   -0.30405E-05   -0.12575E-04  9536   0.672E-02    0.395E-02
DAV:   7    -0.318499945819E+03    0.13547E-04   -0.31589E-05  7048   0.288E-02    0.106E-02
DAV:   8    -0.318499944861E+03    0.95810E-06   -0.60325E-06  4264   0.219E-02
   1 F= -.31849994E+03 E0= -.31849994E+03  d E =-.191159E-12
  in kB     198.93872   198.88392   197.76097     0.22068     0.09929     0.49495
  external pressure =      198.53 kB  Pullay stress =        0.00 kB

S1675 at 20 GPa, as DFT relaxed it:
P-1; a 5.766, b 6.215, c 14.089, α 85.7, β 89.3, γ 62.5
Ba 2i 0.452 0.446 0.807
Ge 1a 0.000 0.000 0.000
Ge 2i 0.882 0.889 0.365
Br 2i 0.281 0.870 0.365
Br 2i 0.460 0.772 0.978
Br 2i 0.094 0.120 0.148
Br 2i 0.910 0.523 0.699
Br 2i 0.620 0.019 0.230
Br 2i 0.309 0.698 0.594
Br 2i 0.019 0.647 0.084
Br 2i 0.752 0.745 0.492
Ba has 12 Br at 3.15–3.36 Å; Ge has 5 or 6 Br at 2.22–2.51 Å.

VASP's OSZICAR for S1675 at 20 GPa, and the stress from its OUTCAR, to which the script adds a correction for the finite basis (the Pulay stress):
       N       E                     dE             d eps       ncg     rms          rms(c)
DAV:   1    -0.318914790463E+03   -0.31891E+03   -0.50016E+00  6096   0.121E+01    0.135E+00
DAV:   2    -0.318914183116E+03    0.60735E-03   -0.44637E-01  9080   0.534E+00    0.113E+00
DAV:   3    -0.318901910637E+03    0.12272E-01   -0.44164E-02  8160   0.109E+00    0.680E-01
DAV:   4    -0.318900818798E+03    0.10918E-02   -0.15724E-02  7800   0.618E-01    0.252E-01
DAV:   5    -0.318901229555E+03   -0.41076E-03   -0.23437E-03  8448   0.297E-01    0.913E-02
DAV:   6    -0.318901243661E+03   -0.14106E-04   -0.19302E-04  8216   0.783E-02    0.558E-02
DAV:   7    -0.318901232161E+03    0.11500E-04   -0.20569E-05  4712   0.324E-02    0.210E-02
DAV:   8    -0.318901233230E+03   -0.10693E-05   -0.68740E-06  3616   0.255E-02
   1 F= -.31890123E+03 E0= -.31890123E+03  d E =-.289836E-24
  in kB     199.18003   198.77715   199.02852    -0.13329     0.40102    -0.00984
  external pressure =      199.00 kB  Pullay stress =        0.00 kB

S1 at 20 GPa, as DFT relaxed it:
P1; a 4.684, b 4.688, c 20.909, α 83.7, β 89.9, γ 90.0
Ba 0.773 0.851 0.412
Ba 0.265 0.266 0.600
Ge 0.502 0.211 0.236
Ge 0.535 0.908 0.776
Ge 0.019 0.808 0.005
Br 0.272 0.360 0.397
Br 0.272 0.811 0.506
Br 0.766 0.306 0.506
Br 0.828 0.390 0.300
Br 0.290 0.853 0.299
Br 0.241 0.504 0.169
Br 0.786 0.956 0.177
Br 0.210 0.728 0.712
Br 0.747 0.264 0.712
Br 0.801 0.618 0.842
Br 0.248 0.163 0.834
Br 0.287 0.050 0.068
Br 0.746 0.508 0.068
Br 0.744 0.108 0.943
Br 0.294 0.570 0.943
Br 0.767 0.756 0.614
Ba has 12 Br at 3.04–3.38 Å; Ge has 4 Br at 2.21–2.26 Å.

VASP's OSZICAR for S1 at 20 GPa, and the stress from its OUTCAR, to which the script adds a correction for the finite basis (the Pulay stress):
       N       E                     dE             d eps       ncg     rms          rms(c)
DAV:   1    -0.319086862874E+03   -0.31909E+03   -0.46762E+00  3816   0.127E+01    0.135E+00
DAV:   2    -0.319082972659E+03    0.38902E-02   -0.66332E-01  4856   0.639E+00    0.113E+00
DAV:   3    -0.319077918374E+03    0.50543E-02   -0.86365E-02  4936   0.150E+00    0.846E-01
DAV:   4    -0.319073857535E+03    0.40608E-02   -0.20962E-02  4672   0.131E+00    0.411E-01
DAV:   5    -0.319074519681E+03   -0.66215E-03   -0.11000E-02  4696   0.413E-01    0.125E-01
DAV:   6    -0.319074378199E+03    0.14148E-03   -0.15658E-03  4896   0.213E-01    0.736E-02
DAV:   7    -0.319074373667E+03    0.45317E-05   -0.52679E-04  4592   0.859E-02    0.362E-02
DAV:   8    -0.319074365474E+03    0.81927E-05   -0.27924E-05  3288   0.467E-02    0.228E-02
DAV:   9    -0.319074361729E+03    0.37448E-05   -0.25062E-05  3272   0.228E-02
   1 F= -.31907436E+03 E0= -.31907436E+03  d E =-.297118E-19
  in kB     198.02769   198.07284   198.92823     0.01445    -0.19132     0.15507
  external pressure =      198.34 kB  Pullay stress =        0.00 kB

GeBr4 at 20 GPa, as DFT relaxed it:
C2/c; a 10.611, b 4.696, c 9.384, α 90.0, β 116.4, γ 90.0
Ge 4e 0.000 0.752 0.750
Br 8f 0.865 0.028 0.819
Br 8f 0.865 0.521 0.045
Ge has 4 Br at 2.23 Å.

VASP's OSZICAR for GeBr4 at 20 GPa, and the stress from its OUTCAR, to which the script adds a correction for the finite basis (the Pulay stress):
       N       E                     dE             d eps       ncg     rms          rms(c)
DAV:   1    -0.133776979256E+03   -0.13378E+03   -0.20728E+00  6717   0.109E+01    0.909E-01
DAV:   2    -0.133773887335E+03    0.30919E-02   -0.11827E-01  7728   0.304E+00    0.714E-01
DAV:   3    -0.133773439533E+03    0.44780E-03   -0.17473E-02  7434   0.936E-01    0.486E-01
DAV:   4    -0.133774177099E+03   -0.73757E-03   -0.21746E-03  7880   0.416E-01    0.167E-01
DAV:   5    -0.133774205791E+03   -0.28692E-04   -0.45834E-04  9064   0.164E-01    0.330E-02
DAV:   6    -0.133774205543E+03    0.24809E-06   -0.53097E-05  7648   0.438E-02    0.109E-02
DAV:   7    -0.133774200864E+03    0.46793E-05   -0.10902E-05  5280   0.191E-02    0.822E-03
DAV:   8    -0.133774200335E+03    0.52877E-06   -0.12289E-06  3856   0.128E-02
   1 F= -.13377420E+03 E0= -.13377420E+03  d E =-.131651E-16
  in kB     198.63292   198.57421   198.51609    -0.00000     0.00000     0.07725
  external pressure =      198.57 kB  Pullay stress =        0.00 kB

BaBr2 at 20 GPa, as DFT relaxed it:
Pnma; a 6.380, b 4.848, c 9.255, α 90.0, β 90.0, γ 90.0
Ba 4c 0.208 0.250 0.389
Br 4c 0.052 0.250 0.716
Br 4c 0.320 0.750 0.564
Ba has 10 Br at 3.00–3.40 Å.

VASP's OSZICAR for BaBr2 at 20 GPa, and the stress from its OUTCAR, to which the script adds a correction for the finite basis (the Pulay stress):
       N       E                     dE             d eps       ncg     rms          rms(c)
DAV:   1    -0.239161160129E+03   -0.23916E+03   -0.38013E+00  3104   0.944E+00    0.140E+00
DAV:   2    -0.239144908859E+03    0.16251E-01   -0.27527E-01  3960   0.308E+00    0.964E-01
DAV:   3    -0.239122269868E+03    0.22639E-01   -0.17417E-01  3584   0.154E+00    0.286E-01
DAV:   4    -0.239121866758E+03    0.40311E-03   -0.31142E-02  3712   0.768E-01    0.220E-01
DAV:   5    -0.239122553039E+03   -0.68628E-03   -0.10127E-03  3968   0.176E-01    0.127E-01
DAV:   6    -0.239121925403E+03    0.62764E-03   -0.20955E-03  3528   0.174E-01    0.219E-02
DAV:   7    -0.239121977065E+03   -0.51662E-04   -0.34115E-04  3568   0.758E-02    0.308E-02
DAV:   8    -0.239121969624E+03    0.74410E-05   -0.15428E-05  2720   0.178E-02    0.120E-02
DAV:   9    -0.239121965922E+03    0.37018E-05   -0.16951E-06  1880   0.124E-02    0.345E-03
DAV:  10    -0.239121967338E+03   -0.14159E-05   -0.20751E-06  1800   0.106E-02
   1 F= -.23912197E+03 E0= -.23912197E+03  d E =-.692022E-23
  in kB     199.14209   199.51574   199.18441    -0.00000     0.00000     0.00000
  external pressure =      199.28 kB  Pullay stress =        0.00 kB
